# Searches of neighbouring compositions: Cs2SrRhCl7

DFT here is VASP in r²SCAN+rVV10. “The potential” is a learned interatomic potential.

Cs2SrCl4, as DFT relaxed it:
C2/m; a 13.188, b 4.393, c 9.073, α 90.0, β 114.1, γ 90.0
Cs 4i 0.158 0.000 0.668
Sr 2b 0.000 0.500 0.000
Cl 4i 0.938 0.500 0.659
Cl 4i 0.346 0.500 0.948
Cs has 8 Cl at 3.48–3.73 Å; Sr has 6 Cl at 2.86–2.90 Å.

The relaxation of Cs2SrCl4 on the coarser k-mesh, printed by the script:
step   energy/eV  volume/Å³  force/(eV/Å)  pressure/GPa  cycles
   1  -112.96239    237.443        0.0284         0.337       8
   2  -112.96298    242.219        0.0253        -0.058      13
   3  -112.96547    239.881        0.0015         0.055      13

VASP's OSZICAR for Cs2SrCl4, on the final 6×4×3 k-mesh:
       N       E                     dE             d eps       ncg     rms          rms(c)
DAV:   1    -0.113020919704E+03   -0.11302E+03   -0.19501E+00  3348   0.788E+00    0.137E+01
DAV:   2    -0.112979049259E+03    0.41870E-01   -0.12140E-01  4008   0.234E+00    0.726E+00
DAV:   3    -0.112967433673E+03    0.11616E-01   -0.12706E-01  3738   0.155E+00    0.993E-01
DAV:   4    -0.112965753977E+03    0.16797E-02   -0.15350E-02  4424   0.646E-01    0.727E-01
DAV:   5    -0.112965752325E+03    0.16514E-05   -0.10472E-03  4340   0.149E-01    0.176E-01
DAV:   6    -0.112965708804E+03    0.43521E-04   -0.30801E-04  4288   0.819E-02    0.154E-01
DAV:   7    -0.112965716656E+03   -0.78517E-05   -0.32951E-05  4334   0.296E-02    0.721E-02
DAV:   8    -0.112965718309E+03   -0.16527E-05   -0.22736E-06  3384   0.915E-03
   1 F= -.11296572E+03 E0= -.11296572E+03  d E =-.446774E-13

CsRhCl4, as DFT relaxed it:
P-1; a 6.013, b 7.263, c 7.964, α 105.5, β 98.4, γ 104.7
Cs 2i 0.300 0.339 0.118
Rh 2i 0.801 0.098 0.601
Cl 2i 0.503 0.779 0.493
Cl 2i 0.906 0.044 0.320
Cl 2i 0.924 0.585 0.295
Cl 2i 0.286 0.854 0.117
Cs has 11 Cl at 3.45–3.76 Å; Rh has 6 Cl at 2.32–2.39 Å.

The relaxation of CsRhCl4 on the coarser k-mesh, printed by the script:
step   energy/eV  volume/Å³  force/(eV/Å)  pressure/GPa  cycles
   1  -161.48674    311.311        0.1771         0.985      11
   2  -161.49085     317.57        0.1732         0.591      14
   3  -161.50268    315.648        0.0056         0.093      10

VASP's OSZICAR for CsRhCl4, on the final 4×4×3 k-mesh:
       N       E                     dE             d eps       ncg     rms          rms(c)
DAV:   1    -0.161546935156E+03   -0.16155E+03   -0.27163E+00  4582   0.122E+01    0.341E+00
DAV:   2    -0.161504816389E+03    0.42119E-01   -0.44847E-01  6064   0.762E+00    0.241E+00
DAV:   3    -0.161500316425E+03    0.45000E-02   -0.58152E-02  6022   0.293E+00    0.165E+00
DAV:   4    -0.161504093165E+03   -0.37767E-02   -0.24381E-02  5224   0.730E-01    0.521E-01
DAV:   5    -0.161502821436E+03    0.12717E-02   -0.24861E-03  5617   0.594E-01    0.237E-01
DAV:   6    -0.161502869456E+03   -0.48020E-04   -0.17183E-03  5456   0.193E-01    0.740E-02
DAV:   7    -0.161502845816E+03    0.23640E-04   -0.10346E-04  5345   0.931E-02    0.423E-02
DAV:   8    -0.161502854581E+03   -0.87648E-05   -0.82240E-06  2984   0.348E-02    0.253E-02
DAV:   9    -0.161502849672E+03    0.49090E-05   -0.14703E-05  3609   0.468E-02    0.496E-03
DAV:  10    -0.161502849047E+03    0.62461E-06   -0.38764E-06  2536   0.132E-02
   1 F= -.16150285E+03 E0= -.16150285E+03  d E =-.668278E-12

CsSr3Cl7, as DFT relaxed it:
Cmc21; a 14.092, b 11.637, c 7.704, α 90.0, β 90.0, γ 90.0
Cs 4a 0.000 0.542 0.224
Sr 8b 0.291 0.333 0.161
Sr 4a 0.000 0.849 0.740
Cl 8b 0.300 0.564 0.299
Cl 8b 0.120 0.265 0.971
Cl 4a 0.000 0.091 0.614
Cl 8b 0.130 0.666 0.916
Cs has 6 Cl at 3.33–3.40 Å; Sr has 7 or 8 Cl at 2.89–3.11 Å.

The relaxation of CsSr3Cl7 on the coarser k-mesh, printed by the script:
step   energy/eV  volume/Å³  force/(eV/Å)  pressure/GPa  cycles
   1   -311.8324    626.457        0.0435         0.429       8
   2  -311.82739    639.052        0.0413         -0.15      13
   3  -311.84241    631.626        0.0047         0.046      13

VASP's OSZICAR for CsSr3Cl7, on the final 3×3×3 k-mesh:
       N       E                     dE             d eps       ncg     rms          rms(c)
DAV:   1    -0.311843939676E+03   -0.31184E+03   -0.48855E+00  2610   0.835E+00    0.201E+01
DAV:   2    -0.311844360000E+03   -0.42032E-03   -0.15513E-01  3915   0.165E+00    0.107E+01
DAV:   3    -0.311843638717E+03    0.72128E-03   -0.31777E-02  2955   0.640E-01    0.594E-01
DAV:   4    -0.311843956820E+03   -0.31810E-03   -0.49723E-03  3285   0.247E-01    0.639E-01
DAV:   5    -0.311843936323E+03    0.20497E-04   -0.56618E-04  3525   0.737E-02    0.182E-01
DAV:   6    -0.311843957221E+03   -0.20898E-04   -0.78698E-05  3165   0.276E-02    0.326E-02
DAV:   7    -0.311843967324E+03   -0.10102E-04   -0.11984E-05  2385   0.131E-02    0.880E-03
DAV:   8    -0.311843969605E+03   -0.22810E-05   -0.17231E-06  1845   0.605E-03
   1 F= -.31184397E+03 E0= -.31184397E+03  d E =-.960575E-35

CsSrCl3, as DFT relaxed it:
Pnma; a 7.955, b 11.181, c 7.800, α 90.0, β 90.0, γ 90.0
Cs 4c 0.452 0.250 0.011
Sr 4a 0.000 0.000 0.000
Cl 8d 0.207 0.036 0.295
Cl 4c 0.513 0.250 0.568
Cs has 8 Cl at 3.49–3.83 Å; Sr has 6 Cl at 2.85–2.86 Å.

The relaxation of CsSrCl3 on the coarser k-mesh, printed by the script:
step   energy/eV  volume/Å³  force/(eV/Å)  pressure/GPa  cycles
   1  -305.59326    715.488        0.0241        -0.622       9
   2  -305.63536    701.274        0.0239        -0.184      12
   3  -305.64276    693.771        0.0101         0.058      13

VASP's OSZICAR for CsSrCl3, on the final 3×3×2 k-mesh:
       N       E                     dE             d eps       ncg     rms          rms(c)
DAV:   1    -0.305695541684E+03   -0.30570E+03   -0.45657E+00  1772   0.840E+00    0.243E+01
DAV:   2    -0.305662263853E+03    0.33278E-01   -0.19682E-01  2320   0.209E+00    0.130E+01
DAV:   3    -0.305648177876E+03    0.14086E-01   -0.16361E-01  1980   0.127E+00    0.144E+00
DAV:   4    -0.305646595407E+03    0.15825E-02   -0.21202E-02  2176   0.510E-01    0.130E+00
DAV:   5    -0.305646880392E+03   -0.28498E-03   -0.15832E-03  2320   0.137E-01    0.142E-01
DAV:   6    -0.305646891517E+03   -0.11125E-04   -0.97043E-05  2264   0.390E-02    0.195E-01
DAV:   7    -0.305646913455E+03   -0.21938E-04   -0.26433E-05  1916   0.182E-02    0.160E-02
DAV:   8    -0.305646909204E+03    0.42506E-05   -0.24612E-06  1192   0.580E-03
   1 F= -.30564691E+03 E0= -.30564691E+03  d E =-.468563E-28

CsCl, as DFT relaxed it:
Pm-3m; a 4.085, b 4.085, c 4.085, α 90.0, β 90.0, γ 90.0
Cs 1a 0.000 0.000 0.000
Cl 1b 0.500 0.500 0.500
Cs has 8 Cl at 3.54 Å.

The relaxation of CsCl on the coarser k-mesh, printed by the script:
step  energy/eV  volume/Å³  force/(eV/Å)  pressure/GPa  cycles
   1  -36.63282     71.138             0        -0.738       6
   2  -36.63814     69.725             0        -0.378      11
   3  -36.64001     68.144             0         0.084      11

VASP's OSZICAR for CsCl, on the final 6×6×6 k-mesh:
       N       E                     dE             d eps       ncg     rms          rms(c)
DAV:   1    -0.366392845133E+02   -0.36639E+02   -0.39684E-01  1312   0.259E+00    0.147E+00
DAV:   2    -0.366399583766E+02   -0.67386E-03   -0.67463E-03  1824   0.420E-01    0.980E-01
DAV:   3    -0.366402564879E+02   -0.29811E-03   -0.11122E-03  1552   0.120E-01    0.171E-01
DAV:   4    -0.366402760508E+02   -0.19563E-04   -0.61549E-05  1472   0.338E-02    0.844E-02
DAV:   5    -0.366402853504E+02   -0.92996E-05   -0.81072E-06  1776   0.110E-02    0.195E-02
DAV:   6    -0.366402859172E+02   -0.56683E-06   -0.98026E-07  1504   0.319E-03
   1 F= -.36640286E+02 E0= -.36640286E+02  d E =-.365901E-19

Sr6Cl13, as DFT relaxed it:
P-1; a 6.972, b 7.339, c 20.884, α 81.4, β 80.4, γ 90.0
Sr 2i 0.615 0.357 0.736
Sr 2i 0.780 0.490 0.423
Sr 2i 0.851 0.143 0.264
Sr 2i 0.928 0.633 0.095
Sr 2i 0.522 0.868 0.905
Sr 2i 0.703 0.010 0.577
Cl 2i 0.262 0.094 0.988
Cl 2i 0.739 0.219 0.861
Cl 2i 0.285 0.109 0.820
Cl 2i 0.779 0.004 0.714
Cl 2i 0.364 0.184 0.656
Cl 2i 0.833 0.387 0.571
Cl 2i 0.442 0.250 0.500
Cl 2i 0.904 0.113 0.429
Cl 2i 0.520 0.315 0.344
Cl 2i 0.992 0.497 0.285
Cl 2i 0.605 0.392 0.180
Cl 2i 0.101 0.280 0.139
Cl 2i 0.751 0.406 0.012
Sr has 7 or 8 Cl at 2.87–3.15 Å.

The relaxation of Sr6Cl13 on the coarser k-mesh, printed by the script:
step   energy/eV  volume/Å³  force/(eV/Å)  pressure/GPa  cycles
   1   -486.3608   1095.279         0.173        -1.304      61
   2  -486.48492   1073.517        0.1564        -0.784      15
   3  -486.63175   1059.682        0.1426        -0.348      15
   4  -486.68539     1050.1        0.0928         -0.03      17
   5  -486.68932   1044.646        0.0736         0.163      20
   6  -486.69461   1045.412        0.0753         0.154      15
   7  -486.69768       1048        0.0567         0.007      22
   8  -486.70442   1046.043        0.0262        -0.004      15
   9  -486.71224   1039.295        0.0534         0.157      15
  10  -486.71821   1041.259        0.0474         0.071      15
  11  -486.72169   1041.413        0.0186         0.018      26

VASP's OSZICAR for Sr6Cl13, on the final 5×5×2 k-mesh:
       N       E                     dE             d eps       ncg     rms          rms(c)
DAV:   1    -0.486859960307E+03   -0.48686E+03   -0.82332E+00 10260   0.890E+00    0.280E+01
DAV:   2    -0.487116538771E+03   -0.25658E+00   -0.11089E+00 13890   0.319E+00    0.154E+01
DAV:   3    -0.488546996067E+03   -0.14305E+01   -0.97073E-01 16980   0.100E+01    0.549E+00
DAV:   4    -0.487617412937E+03    0.92958E+00   -0.95521E-01 13155   0.332E+00    0.414E+00
DAV:   5    -0.487070369104E+03    0.54704E+00   -0.45436E-01 13365   0.193E+00    0.236E+00
DAV:   6    -0.486762746693E+03    0.30762E+00   -0.37768E-01 14190   0.195E+00    0.104E+00
DAV:   7    -0.486790290770E+03   -0.27544E-01   -0.24352E-01 11670   0.104E+00    0.132E+00
DAV:   8    -0.486779476733E+03    0.10814E-01   -0.27045E-02 12480   0.319E-01    0.104E+00
DAV:   9    -0.486755950308E+03    0.23526E-01   -0.43363E-02 15840   0.538E-01    0.299E-01
DAV:  10    -0.486780199518E+03   -0.24249E-01   -0.59632E-02 13830   0.558E-01    0.102E+00
DAV:  11    -0.486757178419E+03    0.23021E-01   -0.61247E-02 12930   0.588E-01    0.337E-01
DAV:  12    -0.486756787778E+03    0.39064E-03   -0.88769E-03 11475   0.232E-01    0.196E-01
DAV:  13    -0.486756830708E+03   -0.42930E-04   -0.77573E-04 12330   0.546E-02    0.201E-01
DAV:  14    -0.486756813250E+03    0.17458E-04   -0.44380E-05 11340   0.139E-02    0.176E-01
DAV:  15    -0.486756593101E+03    0.22015E-03   -0.42096E-04 13245   0.584E-02    0.128E-01
DAV:  16    -0.486756621051E+03   -0.27950E-04   -0.45664E-04 12105   0.465E-02    0.945E-02
DAV:  17    -0.486756714556E+03   -0.93505E-04   -0.85685E-05 11340   0.238E-02    0.109E-01
DAV:  18    -0.486756708068E+03    0.64877E-05   -0.14668E-05  7860   0.965E-03
   1 F= -.48675671E+03 E0= -.48668552E+03  d E =-.142379E+00

Sr, as DFT relaxed it:
Fm-3m; a 6.056, b 6.056, c 6.056, α 90.0, β 90.0, γ 90.0
Sr 4a 0.000 0.000 0.000
Sr has 12 neighbours at 4.28 Å.

The relaxation of Sr on the coarser k-mesh, printed by the script:
step  energy/eV  volume/Å³  force/(eV/Å)  pressure/GPa  cycles
   1  -19.51984     55.835             0        -0.067       8
   2  -19.51964     54.726             0         0.187      13
   3  -19.51996     55.526             0         0.003      11

VASP's OSZICAR for Sr, on the final 10×10×10 k-mesh:
       N       E                     dE             d eps       ncg     rms          rms(c)
DAV:   1    -0.195517616898E+02   -0.19552E+02   -0.42017E-01  3008   0.200E+00    0.199E+01
DAV:   2    -0.195495882907E+02    0.21734E-02   -0.92742E-03  4304   0.381E-01    0.109E+01
DAV:   3    -0.195501326058E+02   -0.54432E-03   -0.15629E-02  3024   0.406E-01    0.152E+00
DAV:   4    -0.195501360163E+02   -0.34105E-05   -0.87573E-03  3072   0.308E-01    0.368E+00
DAV:   5    -0.195497745599E+02    0.36146E-03   -0.19802E-03  3008   0.146E-01    0.318E-02
DAV:   6    -0.195497784115E+02   -0.38516E-05   -0.10422E-05  4400   0.118E-02    0.154E-01
DAV:   7    -0.195497792740E+02   -0.86249E-06   -0.54595E-06  3072   0.816E-03    0.130E-02
DAV:   8    -0.195497792295E+02    0.44549E-07   -0.28457E-08  3392   0.665E-04
   1 F= -.19549779E+02 E0= -.19545484E+02  d E =-.858994E-02

Cs3RhCl6, as DFT relaxed it:
P21/c; a 13.408, b 7.825, c 12.412, α 90.0, β 106.7, γ 90.0
Cs 4e 0.604 0.515 0.369
Cs 4e 0.808 0.434 0.762
Cs 4e 0.823 0.942 0.612
Rh 2d 0.500 0.500 0.000
Rh 2a 0.000 0.500 0.500
Cl 4e 0.407 0.229 0.390
Cl 4e 0.391 0.705 0.885
Cl 4e 0.001 0.128 0.829
Cl 4e 0.858 0.175 0.005
Cl 4e 0.877 0.799 0.899
Cl 4e 0.609 0.990 0.380
Cs has 7 to 11 Cl at 3.30–4.11 Å; Rh has 6 Cl at 2.35–2.38 Å.

The relaxation of Cs3RhCl6 on the coarser k-mesh, printed by the script:
step   energy/eV  volume/Å³  force/(eV/Å)  pressure/GPa  cycles
   1  -616.97346   1292.125        0.0489        -0.569      10
   2  -617.04461   1266.448        0.0461         -0.21      10
   3  -617.06547   1247.131        0.0168         0.078      10

VASP's OSZICAR for Cs3RhCl6, on the final 3×2×2 k-mesh:
       N       E                     dE             d eps       ncg     rms          rms(c)
DAV:   1    -0.617083392668E+03   -0.61708E+03   -0.95670E+00  4425   0.906E+00    0.640E+00
DAV:   2    -0.617082167173E+03    0.12255E-02   -0.34949E-01  5760   0.319E+00    0.404E+00
DAV:   3    -0.617090818828E+03   -0.86517E-02   -0.12947E-01  5265   0.164E+00    0.134E+00
DAV:   4    -0.617081764874E+03    0.90540E-02   -0.31555E-02  5475   0.102E+00    0.430E-01
DAV:   5    -0.617082268627E+03   -0.50375E-03   -0.58634E-03  4920   0.181E-01    0.443E-01
DAV:   6    -0.617082369036E+03   -0.10041E-03   -0.55126E-04  5565   0.632E-02    0.305E-01
DAV:   7    -0.617082451978E+03   -0.82943E-04   -0.72460E-05  4140   0.280E-02    0.758E-02
DAV:   8    -0.617082431551E+03    0.20427E-04   -0.77527E-06  2880   0.129E-02    0.540E-02
DAV:   9    -0.617082425316E+03    0.62347E-05   -0.58881E-06  2460   0.113E-02
   1 F= -.61708243E+03 E0= -.61708243E+03  d E =-.434245E-18

The lowest states of the two searches for Cs3Rh2Cl9, in the potential:
group    atoms  Å³/atom  meV/atom
P63/mmc     28    27.46       0.0
P63/mmc     28    27.46       0.0
R3m         14    27.32      10.0
R3m         14    27.32      10.0
P-6m2       28    27.32      10.1
R-3c        28    27.22      19.0
R-3c        28    27.21      19.0
P63/mmc     28    27.31      24.0
P63/mmc     28    27.31      24.0
P21/m       28    27.36      24.3
P21/m       28    27.36      24.3
Cm          14    27.72      46.5

The lowest of them:
P63/mmc; a 7.074, b 7.074, c 17.742, α 90.0, β 90.0, γ 120.0
Cs 4f 0.333 0.667 0.424
Cs 2b 0.000 0.000 0.250
Rh 4f 0.333 0.667 0.664
Cl 6h 0.969 0.485 0.250
Cl 12k 0.643 0.822 0.591
Cs has 12 Cl at 3.52–3.81 Å; Rh has 6 Cl at 2.30–2.40 Å.

The lowest states of the two searches for CsSrCl3, in the potential:
group   atoms  Å³/atom  meV/atom
Pnma       20    34.34       0.0
Pnma       20    34.34       0.0
P-1        30    34.45       2.6
Cc         30    34.46       2.6
I4/mcm     10    34.27       2.7
I4/mcm     10    34.27       2.7
P-1        10    34.29       2.8
Cm         20    34.45       3.9
P1         45    34.39       4.7
Pmmn       10    32.41       5.0
Pmmn       10    32.41       5.0
P1         60    34.34       5.7

The lowest of them:
Pnma; a 7.972, b 11.139, c 7.734, α 90.0, β 90.0, γ 90.0
Cs 4c 0.448 0.750 0.514
Sr 4b 0.500 0.500 0.000
Cl 4c 0.516 0.750 0.072
Cl 8d 0.206 0.538 0.797
Cs has 8 Cl at 3.46–3.82 Å; Sr has 6 Cl at 2.84–2.85 Å.

The lowest states of the two searches for SrCl2, in the potential:
group  atoms  Å³/atom  meV/atom
Fm-3m      3    27.70       0.0
Fm-3m      3    27.70       0.0
Pnma      12    25.08       6.6
Pnma      12    25.08       6.6
P-62m      9    24.77      13.2
P-62m      9    24.77      13.2
Pbca      24    28.18      14.4
Pbca      24    28.17      14.4
Pnma      24    24.88      17.5
Pnma      24    24.88      17.5
Pca21     12    28.45      18.3
Pca21     12    28.45      18.3

The lowest of them:
Fm-3m; a 6.927, b 6.927, c 6.927, α 90.0, β 90.0, γ 90.0
Sr 4b 0.500 0.000 0.000
Cl 8c 0.250 0.250 0.750
Sr has 8 Cl at 3.00 Å.

The lowest states of the two searches for Cs2SrCl4, in the potential:
group  atoms  Å³/atom  meV/atom
C2/m       7    33.92       0.0
C2/m       7    33.93       0.0
Pbam      14    36.66       0.4
Pbam      14    36.67       0.4
Amm2      14    33.97       3.2
Amm2      14    33.97       3.2
P1        28    32.76       3.5
P-62m     21    35.30       4.7
P-62m     21    35.30       4.7
P1        28    32.89       5.6
Pc        28    32.62       5.9
P1        28    32.60       5.9

The lowest of them:
C2/m; a 13.168, b 4.387, c 9.012, α 90.0, β 114.2, γ 90.0
Cs 4i 0.158 0.000 0.668
Sr 2b 0.000 0.500 0.000
Cl 4i 0.939 0.500 0.658
Cl 4i 0.346 0.500 0.947
Cs has 8 Cl at 3.46–3.73 Å; Sr has 6 Cl at 2.85–2.89 Å.

The lowest states of the two searches for Cs2Sr3Cl8, in the potential:
group  atoms  Å³/atom  meV/atom
Immm      13    31.50       0.0
Cm        13    29.89       3.9
Cm        26    29.88       3.9
Cc        26    32.00       7.1
Cm        13    31.24       7.7
Cm        13    31.25       7.7
P1        26    31.83       8.4
Pc        26    31.84       8.5
P1        26    32.20       8.8
Pm        26    30.96       9.8
P1        26    30.19      10.1
Pm        39    30.99      10.3

The lowest of them:
Immm; a 4.605, b 7.127, c 24.956, α 90.0, β 90.0, γ 90.0
Cs 4i 0.000 0.000 0.806
Sr 2b 0.500 0.000 0.000
Sr 4j 0.000 0.500 0.904
Cl 4j 0.500 0.000 0.709
Cl 4g 0.000 0.254 0.000
Cl 8l 0.500 0.758 0.896
Cs has 8 Cl at 3.35–3.65 Å; Sr has 7 or 8 Cl at 2.81–3.11 Å.

The lowest states of the two searches for CsSr3Cl7, in the potential:
group    atoms  Å³/atom  meV/atom
Cmc21       22    28.48       0.0
Cmc21       22    28.48       0.0
Pmn21       22    29.44       3.1
P21/m       22    30.05       6.7
Cmc21       22    28.23       8.1
Cmc21       22    28.23       8.1
P212121     44    29.83       9.8
P1          22    28.68      10.3
P1          22    28.69      10.3
P21         44    28.42      11.6
Cmc21       22    28.30      12.0
Cc          22    30.86      12.4

The lowest of them:
P21; a 9.121, b 7.659, c 9.122, α 90.0, β 100.5, γ 90.0
Cs 2a 0.458 0.774 0.458
Sr 2a 0.374 0.839 0.956
Sr 2a 0.043 0.339 0.626
Sr 2a 0.151 0.261 0.152
Cl 2a 0.136 0.700 0.737
Cl 2a 0.614 0.030 0.855
Cl 2a 0.855 0.029 0.614
Cl 2a 0.737 0.700 0.137
Cl 2a 0.910 0.387 0.910
Cl 2a 0.204 0.084 0.462
Cl 2a 0.538 0.584 0.796
Cs has 6 Cl at 3.32–3.38 Å; Sr has 7 or 8 Cl at 2.87–3.10 Å.

The lowest states of the two searches for CsRhCl4, in the potential:
group  atoms  Å³/atom  meV/atom
P-1       12    25.94       0.0
P-1       12    25.95       0.0
P-1       24    25.91       0.1
P-1       24    25.89       0.3
P-1       36    25.88       0.3
P-1       12    25.83       0.4
P-1       12    25.85       0.4
P-1       36    25.89       0.5
P1        36    25.86       0.5
P-1       24    25.82       0.8
P-1       24    26.24       7.9
P21/c     24    27.09      17.5

The lowest of them:
P-1; a 5.973, b 7.235, c 7.941, α 105.7, β 98.6, γ 104.4
Cs 2i 0.300 0.338 0.118
Rh 2i 0.801 0.097 0.601
Cl 2i 0.504 0.778 0.493
Cl 2i 0.906 0.045 0.320
Cl 2i 0.925 0.586 0.293
Cl 2i 0.285 0.854 0.118
Cs has 11 Cl at 3.43–3.76 Å; Rh has 6 Cl at 2.31–2.38 Å.

The lowest states of the two searches for Cs7SrRh3Cl18, in the potential:
group  atoms  Å³/atom  meV/atom
P1        29    31.56       0.0
P1        58    31.04      15.6
P1        29    31.04      15.8
P1        58    31.74      16.2
P1        29    32.15      17.7
P1        58    31.91      18.2
P1        58    31.18      18.6
P1        58    31.91      18.8
P1        58    30.22      18.9
P1        58    32.28      19.4
P1        29    31.66      19.6
P1        58    30.58      20.0

The lowest of them:
P1; a 8.963, b 9.410, c 11.164, α 79.4, β 81.5, γ 89.9
Cs 0.293 0.006 0.069
Cs 0.060 0.486 0.147
Cs 0.206 0.708 0.731
Cs 0.953 0.322 0.736
Cs 0.693 0.892 0.781
Cs 0.597 0.611 0.404
Cs 0.396 0.137 0.432
Sr 0.556 0.459 0.000
Rh 0.996 0.893 0.428
Rh 0.830 0.030 0.215
Rh 0.456 0.307 0.740
Cl 0.853 0.586 0.925
Cl 0.572 0.535 0.727
Cl 0.392 0.439 0.237
Cl 0.742 0.966 0.432
Cl 0.386 0.713 0.969
Cl 0.936 0.077 0.010
Cl 0.920 0.676 0.556
Cl 0.244 0.820 0.403
Cl 0.719 0.254 0.198
Cl 0.647 0.260 0.588
Cl 0.309 0.412 0.593
Cl 0.602 0.203 0.891
Cl 0.045 0.119 0.288
Cl 0.952 0.805 0.250
Cl 0.032 0.002 0.592
Cl 0.342 0.080 0.751
Cl 0.273 0.358 0.903
Cl 0.623 0.921 0.168
Cs has 7 or 9 Cl at 3.23–3.95 Å; Sr has 7 Cl at 2.81–3.18 Å; Rh has 6 Cl at 2.29–2.41 Å.

The lowest states of the two searches for Cs2SrRh2Cl10, in the potential:
group  atoms  Å³/atom  meV/atom
Cmmm      15    28.64       0.0
P-1       15    27.14       2.2
P-1       15    27.12       2.2
C2/m      30    26.56       2.3
C2/m      30    26.57       2.3
C2/m      30    27.94       5.2
P-1       30    26.51       6.8
P-1       30    26.49       6.8
P21/c     30    27.68       7.9
P-1       30    27.61      10.8
C2/m      15    27.19      11.9
P-1       30    26.92      17.7

The lowest of them:
Cmmm; a 8.800, b 13.486, c 7.240, α 90.0, β 90.0, γ 90.0
Cs 4j 0.500 0.804 0.500
Sr 2a 0.000 0.000 0.000
Rh 4e 0.250 0.250 0.000
Cl 16r 0.197 0.868 0.772
Cl 4i 0.500 0.816 0.000
Cs has 10 Cl at 3.43–3.62 Å; Sr has 8 Cl at 2.98 Å; Rh has 6 Cl at 2.34–2.37 Å.

The lowest states of the two searches for Cs5Sr3Rh2Cl17, in the potential:
group  atoms  Å³/atom  meV/atom
Cm        27    30.23       0.0
P1        27    30.43       4.9
P1        27    30.05       5.1
P1        27    30.14       5.2
P1        27    29.62       5.2
P1        54    30.54       6.1
P1        27    30.50       6.2
P1        54    30.01       6.4
P1        54    30.35       8.8
P1        54    30.59       9.6
P1        54    29.84      10.0
P1        54    30.81      10.1

The lowest of them:
Cm; a 19.669, b 7.295, c 11.808, α 90.0, β 105.5, γ 90.0
Cs 2a 0.393 0.000 0.028
Cs 2a 0.165 0.000 0.546
Cs 2a 0.328 0.500 0.743
Cs 2a 0.417 0.500 0.338
Cs 2a 0.104 0.000 0.031
Sr 2a 0.088 0.500 0.787
Sr 2a 0.202 0.500 0.328
Sr 2a 0.399 0.000 0.611
Rh 2a 0.236 0.500 0.036
Rh 2a 0.045 0.500 0.437
Cl 4b 0.208 0.271 0.890
Cl 4b 0.262 0.731 0.177
Cl 4b 0.020 0.722 0.563
Cl 4b 0.072 0.273 0.313
Cl 2a 0.355 0.500 0.034
Cl 2a 0.161 0.500 0.559
Cl 4b 0.481 0.759 0.818
Cl 2a 0.308 0.000 0.753
Cl 2a 0.119 0.500 0.051
Cl 2a 0.427 0.000 0.334
Cl 4b 0.302 0.259 0.479
Cs has 6 to 11 Cl at 3.19–4.08 Å; Sr has 7 or 8 Cl at 2.76–3.37 Å; Rh has 6 Cl at 2.31–2.36 Å.
